# Thermoelectric transport: Zn3Ag2As2O9, polymorph S17

The nominal charges in Zn3Ag2As2O9 are Zn +2, Ag +1, As +5 and O -2.

Seebeck coefficient from the bands alone at 300 K, by net doping, for S17 with a gap of 3.45 eV, in μV/K (VASP, r²SCAN without spin–orbit coupling; BoltzTraP2; ± is the largest change with a tenth of the k-points left out)
| State | Carriers | 10¹⁸ per cm³ | 10¹⁹ | 10²⁰ | 10¹⁹, with the rate following the density of states |
| --- | --- | --- | --- | --- | --- |
| S17 | electrons | −339 | −156 ± 1 | −44 | −117 |

Flat bands
The holes of S17 have a mass over 30, so a band's Seebeck coefficient doesn't apply to them.

No power factor or zT
Neither is given for holes and electrons, since their scattering wasn't calculated.
